# Ion migration and ionic conductivity: Fe5Pd4O2F14, polymorph S3

The nominal charges in Fe5Pd4O2F14 are Fe +2, Pd +2, O -2 and F -1.

Barrier for an F vacancy to cross polymorph S3 over F's own sites only, by nudged elastic bands in the learned potential, with a nominal charge that would be screened if this is a metal, as it was in the DFT relaxation (300 sites; 49 of 49 bands converged); each is a saddle above the lowest vacancy, and ± is the change in the limiting hop's own barrier in a larger box,
  though a way in more directions may need an earlier row's hop too, and share its error; indices refer to the smallest cell (a, b, c = 5.38, 5.38, 28.09 Å; α, β, γ = 85°, 85°, 63°), whose axes needn't be the conventional cell's; after molecular dynamics at 300 K the crystal relaxes to a form 1.0 meV per atom below its undistorted cell, in which the barriers may differ; hops over 3.20 Å were tried only where needed to join the sites, so a barrier may be too high
crosses                    barrier (eV)
along [0 1 0]              0.96 ± 0.01
within the (0 0 1) planes  0.97 ± 0.02
in all three directions    2.16 ± 0.13

Molecular dynamics with 5 of 252 F ions taken out, 120 ps each; a hop is a move of over 1.8 Å in 2 ps, even if later undone, while the ions' counts compare the run's end with its start; D and σ are means over three directions, and include any bounded motion too slow to level off in the run; ± is from resampling the ions, or for σ together from blocks; nominal charges, no dopants to trap vacancies, and an upper limit where under two ions went 6 Å
T (K)  hops  ions beyond 2 Å  beyond 6 Å  D (cm²/s)                  σ, ions independent (S/cm)  σ, all together over 5 ps (S/cm)
810    7     7                0           not resolved
890    15    15               0           at most 6.70e-8 ± 2.03e-8  at most 5.16e-3 ± 1.56e-3   at most 2.89e-2 ± 4.80e-3
970    15    9                0           not resolved
1050   12    14               0           at most 6.11e-8 ± 1.90e-8  at most 3.98e-3 ± 1.23e-3   at most 3.31e-2 ± 6.34e-3
1120   23    20               0           at most 6.02e-8 ± 1.86e-8  at most 3.68e-3 ± 1.14e-3   at most 2.64e-2 ± 3.97e-3

Elements whose vacancies were not tried
O, Fe, Pd

Configurations for which the potential warned that its answers are less reliable, which the errors here leave out
in                       share (%)
the bands of F           15
the runs with vacancies  23

Not in the ±: the barriers to crossing for F may be far too high, and the easiest direction and ion may be others, since the search tried few hops beyond the shortest, and a missing hop can open an easier way.

Wall time and hardware
Nudged elastic bands of F in the learned potential, 299 to 799 atoms, 100547 configurations: 244 s on one NVIDIA H100 shared with up to 1 other run

Further known sources of error: forms, sites, paths or phases that the search missed.
